# Self-consistent phonons for F1-1: NaCuAgAuO2

Its self-consistent runs, the preliminary ones and those for corrections included. Energies and band edges depend on the cutoff and k-points, and different programs and functionals share no zero
| Program | Functional | Cutoff (eV) | Cell | Å³/atom | k-points | Energy (eV) | Pressure (GPa) | Largest force (eV/Å) |
| --- | --- | --- | --- | --- | --- | --- | --- | --- |
| Our DFT code | r2scan+rvv10 (spin) | 500 | Na4Ag4Cu4Au4O8 | 13.178 | 12 | −120067.71213 | −0.014 | 0.1457 |
| Our DFT code | r2scan+rvv10 (spin) | 500 | Na4Ag4Cu4Au4O8 | 13.211 | 40 | −120067.70002 | 0.010 | 0.0071 |
| Our DFT code | r2scan+rvv10 (spin) | 500 | Na4Ag4Cu4Au4O8 | 13.211 | 83 | −120067.70832 | 0.021 | 0.0141 |
| Our DFT code | r2scan+rvv10 (spin) | 500 | Na4Ag4Cu4Au4O8 | 13.211 | 48 | −120067.69783 | 0.051 | 0.0285 |
| Our DFT code | r2scan+rvv10 (spin) | 500 | Na16Ag16Cu16Au16O32 | 13.316 | 12 | −480268.47375 | −0.145 | 1.9442 |
| Our DFT code | r2scan+rvv10 (spin) | 500 | Na16Ag16Cu16Au16O32 | 13.316 | 12 | −480268.21402 | −0.349 | 2.3636 |
| Our DFT code | r2scan+rvv10 (spin) | 500 | Na16Ag16Cu16Au16O32 | 13.316 | 12 | −480268.30386 | −0.285 | 2.9594 |
| Our DFT code | r2scan+rvv10 (spin) | 500 | Na16Ag16Cu16Au16O32 | 13.316 | 12 | −480268.26971 | −0.358 | 2.1320 |
| Our DFT code | r2scan+rvv10 (spin) | 500 | Na16Ag16Cu16Au16O32 | 13.316 | 12 | −480268.77979 | −0.237 | 1.8451 |
| Our DFT code | r2scan+rvv10 (spin) | 500 | Na16Ag16Cu16Au16O32 | 13.316 | 12 | −480268.33479 | −0.249 | 2.2757 |
| Our DFT code | r2scan+rvv10 (spin) | 500 | Na16Ag16Cu16Au16O32 | 13.316 | 12 | −480268.34147 | 0.412 | 1.8638 |
| Our DFT code | r2scan+rvv10 (spin) | 500 | Na16Ag16Cu16Au16O32 | 13.316 | 12 | −480268.25071 | −0.109 | 2.1874 |
| Our DFT code | r2scan+rvv10 (spin) | 500 | Na16Ag16Cu16Au16O32 | 13.316 | 12 | −480268.20197 | 0.312 | 2.0167 |
| Our DFT code | r2scan+rvv10 (spin) | 500 | Na16Ag16Cu16Au16O32 | 13.316 | 12 | −480268.13392 | 0.138 | 2.8868 |
| Our DFT code | r2scan+rvv10 (spin) | 500 | Na16Ag16Cu16Au16O32 | 13.316 | 12 | −480267.81320 | −0.139 | 2.6443 |
| Our DFT code | r2scan+rvv10 (spin) | 500 | Na16Ag16Cu16Au16O32 | 13.316 | 12 | −480268.50685 | −0.427 | 2.1144 |
| Our DFT code | r2scan+rvv10 (spin) | 500 | Na16Ag16Cu16Au16O32 | 13.316 | 12 | −480268.08838 | −0.037 | 2.8307 |
| Our DFT code | r2scan+rvv10 (spin) | 500 | Na16Ag16Cu16Au16O32 | 13.316 | 12 | −480268.66209 | −0.182 | 2.1311 |
